# A pull to the peak of the stress for S41: SiMo3H22

Its self-consistent runs, the preliminary ones and those for corrections included. Energies and band edges depend on the cutoff and k-points, and different programs and functionals share no zero
| Program | Functional | Cutoff (eV) | Cell | Å³/atom | k-points | Energy (eV) | Pressure (GPa) | Largest force (eV/Å) |
| --- | --- | --- | --- | --- | --- | --- | --- | --- |
| Our DFT code | r2scan+rvv10 | 500 | Mo6Si2H44 | 12.377 | 41 | −31773.04824 | 0.000 | 0.0003 |
| Our DFT code | r2scan+rvv10 | 500 | Mo6Si2H44 | 12.378 | 73 | −31773.06072 | 0.006 | 0.0072 |
| Our DFT code | r2scan+rvv10 | 500 | Mo6Si2H44 | 12.432 | 55 | −31773.04633 | −0.193 | 0.0012 |
| Our DFT code | r2scan+rvv10 | 500 | Mo6Si2H44 | 12.557 | 55 | −31773.03508 | −0.386 | 0.0005 |
| Our DFT code | r2scan+rvv10 | 500 | Mo6Si2H44 | 12.557 | 55 | −31773.04575 | −0.223 | 0.0010 |
| Our DFT code | r2scan+rvv10 | 500 | Mo6Si2H44 | 12.432 | 55 | −31773.04304 | −0.287 | 0.0006 |
| Our DFT code | r2scan+rvv10 | 500 | Mo6Si2H44 | 12.432 | 55 | −31773.04481 | −0.192 | 0.0002 |
| Our DFT code | r2scan+rvv10 | 500 | Mo6Si2H44 | 12.432 | 55 | −31773.03520 | −0.184 | 0.0005 |
| Our DFT code | r2scan+rvv10 | 500 | Mo6Si2H44 | 12.450 | 55 | −31773.04638 | −0.188 | 0.0003 |
| Our DFT code | r2scan+rvv10 | 500 | Mo6Si2H44 | 12.660 | 55 | −31772.89291 | −0.607 | 0.0004 |
| Our DFT code | r2scan+rvv10 | 500 | Mo6Si2H44 | 12.712 | 55 | −31772.89407 | −0.679 | 0.0006 |
| Our DFT code | r2scan+rvv10 | 500 | Mo6Si2H44 | 13.051 | 55 | −31772.44430 | −1.066 | 0.0003 |
| Our DFT code | r2scan+rvv10 | 500 | Mo6Si2H44 | 13.059 | 55 | −31772.44493 | −1.098 | 0.0006 |
| Our DFT code | r2scan+rvv10 | 500 | Mo6Si2H44 | 13.059 | 55 | −31772.44502 | −1.117 | 0.0006 |
| Our DFT code | r2scan+rvv10 | 500 | Mo6Si2H44 | 13.395 | 55 | −31771.92527 | −1.289 | 0.0039 |
| Our DFT code | r2scan+rvv10 | 500 | Mo6Si2H44 | 13.308 | 55 | −31771.93434 | −1.135 | 0.0074 |
| Our DFT code | r2scan+rvv10 | 500 | Mo6Si2H44 | 13.361 | 55 | −31771.93461 | −1.113 | 0.0076 |
| Our DFT code | r2scan+rvv10 | 500 | Mo6Si2H44 | 13.322 | 55 | −31771.93473 | −1.111 | 0.0014 |
| Our DFT code | r2scan+rvv10 | 500 | Mo6Si2H44 | 13.570 | 55 | −31771.38426 | −1.427 | 0.0059 |
| Our DFT code | r2scan+rvv10 | 500 | Mo6Si2H44 | 13.441 | 55 | −31771.39260 | −1.308 | 0.0082 |
| Our DFT code | r2scan+rvv10 | 500 | Mo6Si2H44 | 13.370 | 55 | −31771.39327 | −1.234 | 0.0136 |
| Our DFT code | r2scan+rvv10 | 500 | Mo6Si2H44 | 13.405 | 55 | −31771.39389 | −1.241 | 0.0030 |
| Our DFT code | r2scan+rvv10 | 500 | Mo6Si2H44 | 13.456 | 55 | −31770.88000 | −1.538 | 0.0027 |
| Our DFT code | r2scan+rvv10 | 500 | Mo6Si2H44 | 13.033 | 55 | −31771.16710 | −1.564 | 0.0035 |
| Our DFT code | r2scan+rvv10 | 500 | Mo6Si2H44 | 12.614 | 55 | −31771.45959 | −1.112 | 0.0028 |
| Our DFT code | r2scan+rvv10 | 500 | Mo6Si2H44 | 12.236 | 55 | −31771.61066 | −0.379 | 0.0101 |
| Our DFT code | r2scan+rvv10 | 500 | Mo6Si2H44 | 11.766 | 55 | −31771.64093 | 0.214 | 0.0071 |
| Our DFT code | r2scan+rvv10 | 500 | Mo6Si2H44 | 11.694 | 55 | −31771.64241 | 0.130 | 0.0092 |
| Our DFT code | r2scan+rvv10 | 500 | Mo6Si2H44 | 11.598 | 55 | −31771.64300 | 0.173 | 0.0058 |
| Our DFT code | r2scan+rvv10 | 500 | Mo6Si2H44 | 11.614 | 55 | −31771.64553 | 0.177 | 0.0077 |
| Our DFT code | r2scan+rvv10 | 500 | Mo6Si2H44 | 11.546 | 55 | −31771.64662 | 0.183 | 0.0067 |
| Our DFT code | r2scan+rvv10 | 500 | Mo6Si2H44 | 11.467 | 55 | −31771.64690 | 0.179 | 0.0030 |
| Our DFT code | r2scan+rvv10 | 500 | Mo6Si2H44 | 11.495 | 55 | −31771.64716 | 0.180 | 0.0058 |
| Our DFT code | r2scan+rvv10 | 500 | Mo6Si2H44 | 11.536 | 55 | −31771.64725 | 0.177 | 0.0021 |
| Our DFT code | r2scan+rvv10 | 500 | Mo6Si2H44 | 11.515 | 55 | −31771.64726 | 0.183 | 0.0070 |
| Our DFT code | r2scan+rvv10 | 500 | Mo6Si2H44 | 13.367 | 55 | −31771.66943 | −1.155 | 0.0079 |
| Our DFT code | r2scan+rvv10 | 500 | Mo6Si2H44 | 13.374 | 55 | −31771.66966 | −1.184 | 0.0040 |
| Our DFT code | r2scan+rvv10 | 500 | Mo6Si2H44 | 13.351 | 55 | −31771.66971 | −1.193 | 0.0021 |
| Our DFT code | r2scan+rvv10 | 500 | Mo6Si2H44 | 13.434 | 55 | −31771.12346 | −1.357 | 0.0080 |
| Our DFT code | r2scan+rvv10 | 500 | Mo6Si2H44 | 13.302 | 55 | −31771.13673 | −1.220 | 0.0063 |
| Our DFT code | r2scan+rvv10 | 500 | Mo6Si2H44 | 12.651 | 55 | −31771.35288 | −1.174 | 0.0103 |
| Our DFT code | r2scan+rvv10 | 500 | Mo6Si2H44 | 12.025 | 55 | −31771.58047 | −0.692 | 0.0044 |
| Our DFT code | r2scan+rvv10 | 500 | Mo6Si2H44 | 11.574 | 55 | −31771.66384 | 0.091 | 0.0058 |
| Our DFT code | r2scan+rvv10 | 500 | Mo6Si2H44 | 11.653 | 55 | −31771.66447 | 0.006 | 0.0025 |
| Our DFT code | r2scan+rvv10 | 500 | Mo6Si2H44 | 11.650 | 55 | −31771.66454 | 0.032 | 0.0061 |
| Our DFT code | r2scan+rvv10 | 500 | Mo6Si2H44 | 13.379 | 55 | −31771.53287 | −1.217 | 0.0029 |
| Our DFT code | r2scan+rvv10 | 500 | Mo6Si2H44 | 13.429 | 55 | −31771.25638 | −1.279 | 0.0010 |
| Our DFT code | r2scan+rvv10 | 500 | Mo6Si2H44 | 13.354 | 55 | −31771.25855 | −1.218 | 0.0046 |
| Our DFT code | r2scan+rvv10 | 500 | Mo6Si2H44 | 13.262 | 55 | −31771.25945 | −1.158 | 0.0060 |
